# Tests for magnetic moments: ScTl8FeBr12Cl2

The nominal charges in ScTl8FeBr12Cl2 are Sc +3, Tl +1, Fe +3, Br -1 and Cl -1.

Our DFT code, spin-polarised r²SCAN+U with U in eV of Fe 4.15, polymorph F2 (state F2-1), seeded moments: free atoms (some lines and columns)
Crystal: 48 atoms, lattice volume = 1511.907 Å³
Starting moments: Σ|m| = 10.92 μB on 10 of 48 sites
SCF iter   1: F=-267987.553764 eV  dr2=3.29e1  M=10.000 μB ∫|m|=10.018 μB
SCF iter   2: F=-267999.748148 eV  dr2=1.15e1  M=10.000 μB ∫|m|=10.022 μB
SCF iter   8: F=-268005.189402 eV  dr2=1.27e-2  M=10.000 μB ∫|m|=10.087 μB
SCF iter  15: F=-268005.217612 eV  dr2=1.32e-5  M=10.000 μB ∫|m|=10.128 μB
SCF converged after 15 iterations
Magnetization: 10.0000 μB (234.0000 up, 224.0000 down)
Absolute magnetization: 10.1150 μB (∫|ρ↑−ρ↓|, with the PAW one-centre terms)
E sigma→0 (E₀):  -268005.217612 eV

Our DFT code, spin-polarised r²SCAN+U with U in eV of Fe 4.15, polymorph F2 (state F2-1), seeded moments: nominal charges (some lines and columns)
Crystal: 48 atoms, lattice volume = 1511.907 Å³
Starting moments: Σ|m| = 10.42 μB on 10 of 48 sites
SCF iter   1: dr2=3.32e1  M=10.000 μB ∫|m|=10.019 μB
SCF iter   2: dr2=1.16e1  M=10.000 μB ∫|m|=10.022 μB
SCF iter  10: F=-268005.011092 eV  dr2=1.33e-3  M=10.000 μB ∫|m|=10.144 μB
SCF iter  18: F=-268005.217615 eV  dr2=8.31e-6  M=10.000 μB ∫|m|=10.128 μB
SCF converged after 18 iterations
Magnetization: 10.0000 μB (234.0000 up, 224.0000 down)
Absolute magnetization: 10.1156 μB (∫|ρ↑−ρ↓|, with the PAW one-centre terms)
E sigma→0 (E₀):  -268005.217615 eV

Our DFT code, spin-polarised r²SCAN+U with U in eV of Fe 4.15, polymorph F2 (state F2-1), seeded moments: last state (some lines and columns)
Crystal: 48 atoms, lattice volume = 1511.907 Å³
Starting moments: Σ|m| = 8.08 μB on 2 of 48 sites
SCF iter   1: dr2=3.26e1  M=10.000 μB ∫|m|=10.015 μB
SCF iter   2: dr2=1.17e1  M=10.000 μB ∫|m|=10.078 μB
SCF iter   8: dr2=4.19e-4  M=10.000 μB ∫|m|=10.126 μB
SCF iter  15: F=-268005.217619 eV  dr2=2.20e-7  M=10.000 μB ∫|m|=10.128 μB
SCF converged after 15 iterations
Magnetization: 10.0000 μB (234.0000 up, 224.0000 down)
Absolute magnetization: 10.1156 μB (∫|ρ↑−ρ↓|, with the PAW one-centre terms)
E sigma→0 (E₀):  -268005.217619 eV

Our DFT code, spin-polarised r²SCAN+U with U in eV of Fe 4.15, polymorph F3 (state F3-1), seeded moments: free atoms (some lines and columns)
Crystal: 48 atoms, lattice volume = 1525.867 Å³
Starting moments: Σ|m| = 11.34 μB on 14 of 48 sites
SCF iter   1: F=-267985.641970 eV  dr2=3.57e1  M=10.000 μB ∫|m|=10.023 μB
SCF iter   2: F=-267999.305438 eV  dr2=1.22e1  M=10.000 μB ∫|m|=10.024 μB
SCF iter   9: F=-268005.278007 eV  dr2=8.41e-4  M=10.000 μB ∫|m|=10.090 μB
SCF iter  16: F=-268005.294286 eV  dr2=4.38e-6  M=10.000 μB ∫|m|=10.118 μB
SCF converged after 16 iterations
Magnetization: 10.0000 μB (234.0000 up, 224.0000 down)
Absolute magnetization: 10.1044 μB (∫|ρ↑−ρ↓|, with the PAW one-centre terms)
E sigma→0 (E₀):  -268005.294286 eV

Our DFT code, spin-polarised r²SCAN+U with U in eV of Fe 4.15, polymorph F3 (state F3-1), seeded moments: nominal charges (some lines and columns)
Crystal: 48 atoms, lattice volume = 1525.867 Å³
Starting moments: Σ|m| = 10.84 μB on 14 of 48 sites
SCF iter   1: dr2=3.61e1  M=10.000 μB ∫|m|=10.024 μB
SCF iter   2: dr2=1.23e1  M=10.000 μB ∫|m|=10.024 μB
SCF iter  14: F=-268004.774280 eV  dr2=7.44e-1  M=10.000 μB ∫|m|=10.111 μB
SCF iter  27: F=-268005.294285 eV  dr2=8.36e-6  M=10.000 μB ∫|m|=10.118 μB
SCF converged after 27 iterations
Magnetization: 10.0000 μB (234.0000 up, 224.0000 down)
Absolute magnetization: 10.1044 μB (∫|ρ↑−ρ↓|, with the PAW one-centre terms)
E sigma→0 (E₀):  -268005.294285 eV

Our DFT code, spin-polarised r²SCAN+U with U in eV of Fe 4.15, polymorph F3 (state F3-1), seeded moments: last state (some lines and columns)
Crystal: 48 atoms, lattice volume = 1525.867 Å³
Starting moments: Σ|m| = 8.08 μB on 2 of 48 sites
SCF iter   1: dr2=3.45e1  M=10.000 μB ∫|m|=10.015 μB
SCF iter   2: dr2=1.24e1  M=10.000 μB ∫|m|=10.068 μB
SCF iter   9: dr2=3.87e-4  M=10.000 μB ∫|m|=10.117 μB
SCF iter  16: F=-268005.294292 eV  dr2=5.07e-7  M=10.000 μB ∫|m|=10.118 μB
SCF converged after 16 iterations
Magnetization: 10.0000 μB (234.0000 up, 224.0000 down)
Absolute magnetization: 10.1045 μB (∫|ρ↑−ρ↓|, with the PAW one-centre terms)
E sigma→0 (E₀):  -268005.294292 eV

Our DFT code, spin-polarised r²SCAN+U with U in eV of Fe 4.14, polymorph S1024, seeded moments: free atoms (some lines and columns)
Crystal: 24 atoms, lattice volume = 767.321 Å³
Starting moments: Σ|m| = 5.55 μB on 6 of 24 sites
SCF iter   1: F=-133993.550018 eV  dr2=1.65e1  M=5.000 μB ∫|m|=5.009 μB
SCF iter   2: F=-133999.791923 eV  dr2=5.64e0  M=5.000 μB ∫|m|=5.011 μB
SCF iter   8: F=-134002.491953 eV  dr2=5.10e-3  M=5.000 μB ∫|m|=5.044 μB
SCF iter  15: F=-134002.504733 eV  dr2=5.79e-6  M=5.000 μB ∫|m|=5.064 μB
SCF converged after 15 iterations
Magnetization: 5.0000 μB (117.0000 up, 112.0000 down)
Absolute magnetization: 5.0577 μB (∫|ρ↑−ρ↓|, with the PAW one-centre terms)
E sigma→0 (E₀):  -134002.504733 eV

Our DFT code, spin-polarised r²SCAN+U with U in eV of Fe 4.14, polymorph S1024, seeded moments: nominal charges (some lines and columns)
Crystal: 24 atoms, lattice volume = 767.321 Å³
Starting moments: Σ|m| = 5.3 μB on 6 of 24 sites
SCF iter   1: dr2=1.67e1  M=5.000 μB ∫|m|=5.009 μB
SCF iter   2: dr2=5.69e0  M=5.000 μB ∫|m|=5.011 μB
SCF iter  13: F=-134002.360811 eV  dr2=2.07e-1  M=5.000 μB ∫|m|=5.062 μB
SCF iter  25: F=-134002.504730 eV  dr2=4.36e-6  M=5.000 μB ∫|m|=5.064 μB
SCF converged after 25 iterations
Magnetization: 5.0000 μB (117.0000 up, 112.0000 down)
Absolute magnetization: 5.0579 μB (∫|ρ↑−ρ↓|, with the PAW one-centre terms)
E sigma→0 (E₀):  -134002.504730 eV

Our DFT code, spin-polarised r²SCAN+U with U in eV of Fe 4.14, polymorph S1024, seeded moments: last state (some lines and columns)
Crystal: 24 atoms, lattice volume = 767.321 Å³
Starting moments: Σ|m| = 4.03 μB on 1 of 24 sites
SCF iter   1: dr2=1.60e1  M=5.000 μB ∫|m|=5.006 μB
SCF iter   2: dr2=5.75e0  M=5.000 μB ∫|m|=5.039 μB
SCF iter   8: dr2=1.78e-4  M=5.000 μB ∫|m|=5.063 μB
SCF iter  15: F=-134002.504736 eV  dr2=1.24e-7  M=5.000 μB ∫|m|=5.064 μB
SCF converged after 15 iterations
Magnetization: 5.0000 μB (117.0000 up, 112.0000 down)
Absolute magnetization: 5.0580 μB (∫|ρ↑−ρ↓|, with the PAW one-centre terms)
E sigma→0 (E₀):  -134002.504736 eV

Our DFT code, spin-polarised r²SCAN+U with U in eV of Fe 4.15, polymorph S1031 (state S812), seeded moments: free atoms (some lines and columns)
Crystal: 24 atoms, lattice volume = 734.507 Å³
Starting moments: Σ|m| = 5.48 μB on 5 of 24 sites
SCF iter   1: F=-133990.212812 eV  dr2=2.11e1  M=5.000 μB ∫|m|=5.008 μB
SCF iter   2: F=-133998.778361 eV  dr2=7.09e0  M=5.000 μB ∫|m|=5.010 μB
SCF iter   8: F=-134002.484181 eV  dr2=4.48e-3  M=5.000 μB ∫|m|=5.043 μB
SCF iter  15: F=-134002.497236 eV  dr2=7.51e-6  M=5.000 μB ∫|m|=5.062 μB
SCF converged after 15 iterations
Magnetization: 5.0000 μB (117.0000 up, 112.0000 down)
Absolute magnetization: 5.0554 μB (∫|ρ↑−ρ↓|, with the PAW one-centre terms)
E sigma→0 (E₀):  -134002.497236 eV

Our DFT code, spin-polarised r²SCAN+U with U in eV of Fe 4.15, polymorph S1031 (state S812), seeded moments: nominal charges (some lines and columns)
Crystal: 24 atoms, lattice volume = 734.507 Å³
Starting moments: Σ|m| = 5.23 μB on 5 of 24 sites
SCF iter   1: dr2=2.13e1  M=5.000 μB ∫|m|=5.008 μB
SCF iter   2: dr2=7.14e0  M=5.000 μB ∫|m|=5.010 μB
SCF iter  14: F=-134002.222602 eV  dr2=3.91e-1  M=5.000 μB ∫|m|=5.057 μB
SCF iter  27: F=-134002.497235 eV  dr2=6.26e-6  M=5.000 μB ∫|m|=5.062 μB
SCF converged after 27 iterations
Magnetization: 5.0000 μB (117.0000 up, 112.0000 down)
Absolute magnetization: 5.0556 μB (∫|ρ↑−ρ↓|, with the PAW one-centre terms)
E sigma→0 (E₀):  -134002.497235 eV

Our DFT code, spin-polarised r²SCAN+U with U in eV of Fe 4.15, polymorph S1031 (state S812), seeded moments: last state (some lines and columns)
Crystal: 24 atoms, lattice volume = 734.507 Å³
Starting moments: Σ|m| = 4.14 μB on 2 of 24 sites
SCF iter   1: dr2=2.06e1  M=5.000 μB ∫|m|=5.006 μB
SCF iter   2: dr2=7.23e0  M=5.000 μB ∫|m|=5.037 μB
SCF iter   8: dr2=7.88e-4  M=5.000 μB ∫|m|=5.060 μB
SCF iter  15: F=-134002.497240 eV  dr2=3.50e-7  M=5.000 μB ∫|m|=5.062 μB
SCF converged after 15 iterations
Magnetization: 5.0000 μB (117.0000 up, 112.0000 down)
Absolute magnetization: 5.0557 μB (∫|ρ↑−ρ↓|, with the PAW one-centre terms)
E sigma→0 (E₀):  -134002.497240 eV

Our DFT code, spin-polarised r²SCAN+U with U in eV of Fe 4.15, polymorph S1217, seeded moments: free atoms (some lines and columns)
Crystal: 24 atoms, lattice volume = 768.549 Å³
Starting moments: Σ|m| = 5.66 μB on 7 of 24 sites
SCF iter   1: F=-133993.698612 eV  dr2=1.63e1  M=5.000 μB ∫|m|=5.010 μB
SCF iter   2: F=-133999.783131 eV  dr2=5.63e0  M=5.000 μB ∫|m|=5.012 μB
SCF iter   8: F=-134002.462544 eV  dr2=5.24e-3  M=5.000 μB ∫|m|=5.044 μB
SCF iter  15: F=-134002.475361 eV  dr2=6.10e-6  M=5.000 μB ∫|m|=5.064 μB
SCF converged after 15 iterations
Magnetization: 5.0000 μB (117.0000 up, 112.0000 down)
Absolute magnetization: 5.0579 μB (∫|ρ↑−ρ↓|, with the PAW one-centre terms)
E sigma→0 (E₀):  -134002.475361 eV

Our DFT code, spin-polarised r²SCAN+U with U in eV of Fe 4.15, polymorph S1217, seeded moments: nominal charges (some lines and columns)
Crystal: 24 atoms, lattice volume = 768.549 Å³
Starting moments: Σ|m| = 5.41 μB on 7 of 24 sites
SCF iter   1: dr2=1.64e1  M=5.000 μB ∫|m|=5.011 μB
SCF iter   2: dr2=5.67e0  M=5.000 μB ∫|m|=5.012 μB
SCF iter  10: F=-134002.367049 eV  dr2=6.30e-4  M=5.000 μB ∫|m|=5.073 μB
SCF iter  18: F=-134002.475362 eV  dr2=3.59e-6  M=5.000 μB ∫|m|=5.065 μB
SCF converged after 18 iterations
Magnetization: 5.0000 μB (117.0000 up, 112.0000 down)
Absolute magnetization: 5.0582 μB (∫|ρ↑−ρ↓|, with the PAW one-centre terms)
E sigma→0 (E₀):  -134002.475362 eV

Our DFT code, spin-polarised r²SCAN+U with U in eV of Fe 4.15, polymorph S1217, seeded moments: last state (some lines and columns)
Crystal: 24 atoms, lattice volume = 768.549 Å³
Starting moments: Σ|m| = 4.03 μB on 1 of 24 sites
SCF iter   1: dr2=1.59e1  M=5.000 μB ∫|m|=5.006 μB
SCF iter   2: dr2=5.74e0  M=5.000 μB ∫|m|=5.039 μB
SCF iter   8: dr2=1.84e-4  M=5.000 μB ∫|m|=5.064 μB
SCF iter  15: F=-134002.475364 eV  dr2=1.30e-7  M=5.000 μB ∫|m|=5.065 μB
SCF converged after 15 iterations
Magnetization: 5.0000 μB (117.0000 up, 112.0000 down)
Absolute magnetization: 5.0582 μB (∫|ρ↑−ρ↓|, with the PAW one-centre terms)
E sigma→0 (E₀):  -134002.475364 eV

Our DFT code, spin-polarised r²SCAN+U with U in eV of Fe 4.15, polymorph S703, seeded moments: free atoms (some lines and columns)
Crystal: 48 atoms, lattice volume = 1526.019 Å³
Starting moments: Σ|m| = 11.12 μB on 12 of 48 sites
SCF iter   1: F=-267986.249522 eV  dr2=3.44e1  M=10.000 μB ∫|m|=10.020 μB
SCF iter   2: F=-267999.557058 eV  dr2=1.16e1  M=10.000 μB ∫|m|=10.024 μB
SCF iter   9: F=-268005.211070 eV  dr2=6.72e-3  M=10.000 μB ∫|m|=10.099 μB
SCF iter  16: F=-268005.227973 eV  dr2=1.67e-6  M=10.000 μB ∫|m|=10.132 μB
SCF converged after 16 iterations
Magnetization: 10.0000 μB (234.0000 up, 224.0000 down)
Absolute magnetization: 10.1198 μB (∫|ρ↑−ρ↓|, with the PAW one-centre terms)
E sigma→0 (E₀):  -268005.227973 eV

Our DFT code, spin-polarised r²SCAN+U with U in eV of Fe 4.15, polymorph S703, seeded moments: nominal charges (some lines and columns)
Crystal: 48 atoms, lattice volume = 1526.019 Å³
Starting moments: Σ|m| = 10.62 μB on 12 of 48 sites
SCF iter   1: dr2=3.48e1  M=10.000 μB ∫|m|=10.021 μB
SCF iter   2: dr2=1.17e1  M=10.000 μB ∫|m|=10.024 μB
SCF iter  13: F=-268004.935784 eV  dr2=4.17e-1  M=10.000 μB ∫|m|=10.119 μB
SCF iter  25: F=-268005.227960 eV  dr2=9.06e-6  M=10.000 μB ∫|m|=10.133 μB
SCF converged after 25 iterations
Magnetization: 10.0000 μB (234.0000 up, 224.0000 down)
Absolute magnetization: 10.1199 μB (∫|ρ↑−ρ↓|, with the PAW one-centre terms)
E sigma→0 (E₀):  -268005.227960 eV

Our DFT code, spin-polarised r²SCAN+U with U in eV of Fe 4.15, polymorph S703, seeded moments: last state (some lines and columns)
Crystal: 48 atoms, lattice volume = 1526.019 Å³
Starting moments: Σ|m| = 8.06 μB on 2 of 48 sites
SCF iter   1: dr2=3.36e1  M=10.000 μB ∫|m|=10.013 μB
SCF iter   2: dr2=1.19e1  M=10.000 μB ∫|m|=10.080 μB
SCF iter   8: dr2=4.61e-4  M=10.000 μB ∫|m|=10.131 μB
SCF iter  15: F=-268005.227974 eV  dr2=2.68e-7  M=10.000 μB ∫|m|=10.133 μB
SCF converged after 15 iterations
Magnetization: 10.0000 μB (234.0000 up, 224.0000 down)
Absolute magnetization: 10.1200 μB (∫|ρ↑−ρ↓|, with the PAW one-centre terms)
E sigma→0 (E₀):  -268005.227974 eV

Our DFT code, spin-polarised r²SCAN+U with U in eV of Fe 4.15, polymorph S721, seeded moments: free atoms (some lines and columns)
Crystal: 24 atoms, lattice volume = 760.843 Å³
Starting moments: Σ|m| = 5.58 μB on 6 of 24 sites
SCF iter   1: F=-133993.011320 eV  dr2=1.74e1  M=5.000 μB ∫|m|=5.011 μB
SCF iter   2: F=-133999.588810 eV  dr2=6.04e0  M=5.000 μB ∫|m|=5.013 μB
SCF iter   8: F=-134002.511223 eV  dr2=5.08e-3  M=5.000 μB ∫|m|=5.046 μB
SCF iter  15: F=-134002.524452 eV  dr2=7.42e-6  M=5.000 μB ∫|m|=5.065 μB
SCF converged after 15 iterations
Magnetization: 5.0000 μB (117.0000 up, 112.0000 down)
Absolute magnetization: 5.0584 μB (∫|ρ↑−ρ↓|, with the PAW one-centre terms)
E sigma→0 (E₀):  -134002.524452 eV

Our DFT code, spin-polarised r²SCAN+U with U in eV of Fe 4.15, polymorph S721, seeded moments: nominal charges (some lines and columns)
Crystal: 24 atoms, lattice volume = 760.843 Å³
Starting moments: Σ|m| = 5.33 μB on 6 of 24 sites
SCF iter   1: dr2=1.76e1  M=5.000 μB ∫|m|=5.011 μB
SCF iter   2: dr2=6.08e0  M=5.000 μB ∫|m|=5.013 μB
SCF iter  10: F=-134002.420607 eV  dr2=8.73e-4  M=5.000 μB ∫|m|=5.075 μB
SCF iter  18: F=-134002.524453 eV  dr2=4.81e-6  M=5.000 μB ∫|m|=5.065 μB
SCF converged after 18 iterations
Magnetization: 5.0000 μB (117.0000 up, 112.0000 down)
Absolute magnetization: 5.0587 μB (∫|ρ↑−ρ↓|, with the PAW one-centre terms)
E sigma→0 (E₀):  -134002.524453 eV

Our DFT code, spin-polarised r²SCAN+U with U in eV of Fe 4.15, polymorph S721, seeded moments: last state (some lines and columns)
Crystal: 24 atoms, lattice volume = 760.843 Å³
Starting moments: Σ|m| = 4.14 μB on 2 of 24 sites
SCF iter   1: dr2=1.72e1  M=5.000 μB ∫|m|=5.007 μB
SCF iter   2: dr2=6.18e0  M=5.000 μB ∫|m|=5.041 μB
SCF iter   9: dr2=4.26e-4  M=5.000 μB ∫|m|=5.065 μB
SCF iter  16: F=-134002.524456 eV  dr2=2.28e-7  M=5.000 μB ∫|m|=5.065 μB
SCF converged after 16 iterations
Magnetization: 5.0000 μB (117.0000 up, 112.0000 down)
Absolute magnetization: 5.0587 μB (∫|ρ↑−ρ↓|, with the PAW one-centre terms)
E sigma→0 (E₀):  -134002.524456 eV

Our DFT code, spin-polarised r²SCAN+U with U in eV of Fe 4.2, polymorph S921, seeded moments: free atoms (some lines and columns)
Crystal: 24 atoms, lattice volume = 736.124 Å³
Starting moments: Σ|m| = 5.46 μB on 5 of 24 sites
SCF iter   1: F=-133992.216811 eV  dr2=1.83e1  M=5.000 μB ∫|m|=5.008 μB
SCF iter   2: F=-133999.243028 eV  dr2=6.35e0  M=5.000 μB ∫|m|=5.010 μB
SCF iter   8: F=-134002.452607 eV  dr2=2.64e-3  M=5.000 μB ∫|m|=5.044 μB
SCF iter  15: F=-134002.465275 eV  dr2=7.63e-6  M=5.000 μB ∫|m|=5.065 μB
SCF converged after 15 iterations
Magnetization: 5.0000 μB (117.0000 up, 112.0000 down)
Absolute magnetization: 5.0581 μB (∫|ρ↑−ρ↓|, with the PAW one-centre terms)
E sigma→0 (E₀):  -134002.465275 eV

Our DFT code, spin-polarised r²SCAN+U with U in eV of Fe 4.2, polymorph S921, seeded moments: nominal charges (some lines and columns)
Crystal: 24 atoms, lattice volume = 736.124 Å³
Starting moments: Σ|m| = 5.21 μB on 5 of 24 sites
SCF iter   1: dr2=1.85e1  M=5.000 μB ∫|m|=5.008 μB
SCF iter   2: dr2=6.41e0  M=5.000 μB ∫|m|=5.010 μB
SCF iter  13: F=-134002.320571 eV  dr2=2.05e-1  M=5.000 μB ∫|m|=5.058 μB
SCF iter  25: F=-134002.465274 eV  dr2=4.13e-6  M=5.000 μB ∫|m|=5.065 μB
SCF converged after 25 iterations
Magnetization: 5.0000 μB (117.0000 up, 112.0000 down)
Absolute magnetization: 5.0584 μB (∫|ρ↑−ρ↓|, with the PAW one-centre terms)
E sigma→0 (E₀):  -134002.465274 eV

Our DFT code, spin-polarised r²SCAN+U with U in eV of Fe 4.2, polymorph S921, seeded moments: last state (some lines and columns)
Crystal: 24 atoms, lattice volume = 736.124 Å³
Starting moments: Σ|m| = 4.13 μB on 2 of 24 sites
SCF iter   1: dr2=1.74e1  M=5.000 μB ∫|m|=5.006 μB
SCF iter   2: dr2=6.46e0  M=5.000 μB ∫|m|=5.036 μB
SCF iter   7: dr2=2.01e-3  M=5.000 μB ∫|m|=5.054 μB
SCF iter  13: F=-134002.465278 eV  dr2=2.62e-6  M=5.000 μB ∫|m|=5.065 μB
SCF converged after 13 iterations
Magnetization: 5.0000 μB (117.0000 up, 112.0000 down)
Absolute magnetization: 5.0584 μB (∫|ρ↑−ρ↓|, with the PAW one-centre terms)
E sigma→0 (E₀):  -134002.465278 eV

Our DFT code, spin-polarised r²SCAN+U with U in eV of Fe 4.16, polymorph S940, seeded moments: free atoms (some lines and columns)
Crystal: 24 atoms, lattice volume = 762.524 Å³
Starting moments: Σ|m| = 5.65 μB on 7 of 24 sites
SCF iter   1: F=-133992.815427 eV  dr2=1.76e1  M=5.000 μB ∫|m|=5.011 μB
SCF iter   2: F=-133999.570008 eV  dr2=5.99e0  M=5.000 μB ∫|m|=5.012 μB
SCF iter   8: F=-134002.484916 eV  dr2=3.54e-3  M=5.000 μB ∫|m|=5.045 μB
SCF iter  15: F=-134002.497841 eV  dr2=7.05e-6  M=5.000 μB ∫|m|=5.067 μB
SCF converged after 15 iterations
Magnetization: 5.0000 μB (117.0000 up, 112.0000 down)
Absolute magnetization: 5.0601 μB (∫|ρ↑−ρ↓|, with the PAW one-centre terms)
E sigma→0 (E₀):  -134002.497841 eV

Our DFT code, spin-polarised r²SCAN+U with U in eV of Fe 4.16, polymorph S940, seeded moments: nominal charges (some lines and columns)
Crystal: 24 atoms, lattice volume = 762.524 Å³
Starting moments: Σ|m| = 5.4 μB on 7 of 24 sites
SCF iter   1: dr2=1.78e1  M=5.000 μB ∫|m|=5.011 μB
SCF iter   2: dr2=6.04e0  M=5.000 μB ∫|m|=5.012 μB
SCF iter  15: F=-134002.066194 eV  dr2=6.01e-1  M=5.000 μB ∫|m|=5.063 μB
SCF iter  29: F=-134002.497845 eV  dr2=2.05e-6  M=5.000 μB ∫|m|=5.067 μB
SCF converged after 29 iterations
Magnetization: 5.0000 μB (117.0000 up, 112.0000 down)
Absolute magnetization: 5.0605 μB (∫|ρ↑−ρ↓|, with the PAW one-centre terms)
E sigma→0 (E₀):  -134002.497845 eV

Our DFT code, spin-polarised r²SCAN+U with U in eV of Fe 4.16, polymorph S940, seeded moments: last state (some lines and columns)
Crystal: 24 atoms, lattice volume = 762.524 Å³
Starting moments: Σ|m| = 4.03 μB on 1 of 24 sites
SCF iter   1: dr2=1.69e1  M=5.000 μB ∫|m|=5.006 μB
SCF iter   2: dr2=6.10e0  M=5.000 μB ∫|m|=5.039 μB
SCF iter   8: dr2=2.36e-4  M=5.000 μB ∫|m|=5.066 μB
SCF iter  15: F=-134002.497846 eV  dr2=1.69e-7  M=5.000 μB ∫|m|=5.067 μB
SCF converged after 15 iterations
Magnetization: 5.0000 μB (117.0000 up, 112.0000 down)
Absolute magnetization: 5.0605 μB (∫|ρ↑−ρ↓|, with the PAW one-centre terms)
E sigma→0 (E₀):  -134002.497846 eV
